# The Hubbard U and Hund's J: ZnFeNiI6, polymorph F2

The nominal charges in ZnFeNiI6 are Zn +2, Fe +2, Ni +2 and I -1.

Size of each open shell's moment, and the gap on a 2×2×1 k-mesh, in a low state of polymorph F2 (P1) (VASP)
| Functional | Fe d, mean (μB) | Ni d, mean (μB) | Gap (eV) |
| --- | --- | --- | --- |
| r²SCAN+U, U = 0 eV | 3.409 | 1.435 | 0.583 |
| r²SCAN+U, U = 2 eV | 3.491 | 1.546 | 1.617 |
| r²SCAN+U, U = 4 eV | 3.563 | 1.643 | 2.227 |
| r²SCAN+U, U = 6 eV | 3.621 | 1.723 | 2.880 |
| r²SCAN+U, U = 8 eV | 3.663 | 1.782 | 3.009 |
| r²SCAN+U, U = 10 eV | 3.696 | 1.823 | 2.967 |
| HSE06 | 3.500 | 1.560 | 2.265 |

U at which r²SCAN+U matches HSE06. The error is numerical only, from the spread among atoms and the printed digits. It leaves out the k-mesh, the runs' convergence, the straight-line interpolation, HSE06's own error and the choice of what to match
| Element | U by the moment (eV) | U by the gap (eV) |
| --- | --- | --- |
| Fe | 2.23 ± 0.03 | 4.1 |
| Ni | 2.29 ± 0.02 | 4.1 |

Linear response of one atom's shell in r²SCAN (VASP)
| Atom | Atoms in the cell | Nearest image (Å) | Shift (eV) | Bare χ₀ (1/eV) | Screened χ (1/eV) | U from these (eV) | U from the energies (eV) |
| --- | --- | --- | --- | --- | --- | --- | --- |
| Fe (atom 3) | 36 | 8.02 | ±0.1 | 0.2050 | 0.0725 | 8.92 | -0.98 |
| Fe (atom 3) | 36 | 8.02 | ±0.05 | 0.2100 | 0.0710 | 9.32 | -3.48 |
| Ni (atom 8) | 36 | 8.02 | ±0.1 | 0.2800 | 0.0800 | 8.93 | 4.33 |
| Ni (atom 8) | 36 | 8.02 | ±0.05 | 0.2800 | 0.0750 | 9.76 | -2.04 |

U and Hund's J by linear response. U's error adds in quadrature the printed digits, counts against energies, the halved shift (by the energies) and any change of cell, and J's the digits, two ways of weighing the spins and any change of cell
| Atom | U (eV) | J (eV) |
| --- | --- | --- |
| Fe (atom 3) | 8.92 ± 10.21 | 1.36 ± 0.15 |
| Ni (atom 8) | 8.93 ± 7.86 | 1.33 ± 0.21 |

U adopted for this crystal in VASP, from polymorph F2. Each other calculation states the U that it ran with
| Element | U (eV) | Fixed by |
| --- | --- | --- |
| Fe | 2.2 | HSE06's moment |
| Ni | 2.3 | HSE06's moment |

Limits and warnings
The open shells' moments start parallel. That need not be the lowest spin order, so gaps in another order or on another k-mesh will differ. There is no spin–orbit coupling, and the atoms are held where r²SCAN+rVV10 put them. The runs leave out rVV10. A U belongs to the projectors on which it acts, here those of VASP's Fe_sv_GW, Ni_sv_GW, and doesn't carry over to another code or another PAW file. Only the atoms named were shifted. Any other kind of site may answer differently, which the errors leave out. A matched U is a fit to HSE06, and the linear response's is a curvature of r²SCAN's energy, so the two need not agree, and neither's error covers their difference. The scan gives the same U to every open shell, so its gaps answer to those shells together. The response is from one cell only, whose size is untested, for Fe (atom 3), Ni (atom 8).

Wall time and hardware
VASP, r²SCAN+U at U = 4 eV, begun from free atoms: 36 atoms, 2×2×1 k-mesh, 1388 s with any restarts, on 60 CPU cores (Intel(R) Xeon(R) Processor)
VASP, r²SCAN+U, begun from another U's orbitals: 36 atoms, 2×2×1 k-mesh, 5 runs with a median of 382 s (357 to 835 s) with any restarts, on 60 CPU cores (Intel(R) Xeon(R) Processor)
VASP, HSE06, begun from r²SCAN+U's orbitals: 36 atoms, 2×2×1 k-mesh, 5580 s with any restarts, on 24 CPU cores (Intel(R) Xeon(R) Processor)
VASP, r²SCAN's ground state, from free atoms: 36 atoms, 3×3×1 k-mesh, 2 runs with a median of 1662 s (912 to 2412 s) with any restarts, on 60 CPU cores (Intel(R) Xeon(R) Processor)
VASP, r²SCAN, with the density held, after shifting one atom's levels: 36 atoms, 3×3×1 k-mesh, 14 runs with a median of 81 s (56 to 105 s) with any restarts, on 60 CPU cores (Intel(R) Xeon(R) Processor)
VASP, r²SCAN, self-consistent, after shifting one atom's levels: 36 atoms, 3×3×1 k-mesh, 12 runs with a median of 1008 s (333 to 3925 s) with any restarts, on 60 CPU cores (Intel(R) Xeon(R) Processor)

Further known sources of error: the electrons' incomplete convergence.
